# A search for the first reaction for S3: Ba3Ta4Ga13

Its self-consistent runs, the preliminary ones and those for corrections included. Energies and band edges depend on the cutoff and k-points, and different programs and functionals share no zero
| Program | Functional | Cutoff (eV) | Cell | Å³/atom | k-points | Energy (eV) | Pressure (GPa) | Largest force (eV/Å) |
| --- | --- | --- | --- | --- | --- | --- | --- | --- |
| VASP | r2scan+rvv10 (spin) | 500 | Ba1Ga2 | 28.707 | 15 | −51.00411 |  | 0.0000 |
| VASP | r2scan+rvv10 | 600 | Ba1Ga2 | 28.272 | 15 | −51.02830 | 0.007 | 0.0000 |
| VASP | r2scan+rvv10 | 600 | Ba1Ga2 | 28.272 | 114 | −51.05437 | 0.222 | 0.0000 |
| VASP | r2scan+rvv10 (spin) | 500 | Ba1Ga4 | 22.231 | 12 | −73.85147 |  | 0.1850 |
| VASP | r2scan+rvv10 | 600 | Ba1Ga4 | 22.126 | 12 | −73.86930 | −0.088 | 0.0120 |
| VASP | r2scan+rvv10 | 600 | Ba1Ga4 | 22.126 | 48 | −73.90116 | −0.183 | 0.2568 |
| VASP | r2scan+rvv10 | 600 | Ba1Ga4 | 22.015 | 48 | −73.90841 | 0.014 | 0.0093 |
| VASP | r2scan+rvv10 (spin) | 500 | Ta6Ga4 | 16.496 | 11 | −351.79909 |  | 0.3472 |
| VASP | r2scan+rvv10 | 600 | Ta6Ga4 | 16.284 | 12 | −351.97831 | 0.094 | 0.0262 |
| VASP | r2scan+rvv10 (spin) | 500 | Ta6Ga4 | 16.284 | 27 | −351.90758 |  | 0.0653 |
| VASP | r2scan+rvv10 | 500 | Ta6Ga4 | 16.284 | 27 | −351.90759 |  | 0.0655 |
| VASP | r2scan+rvv10 | 600 | Ta6Ga4 | 16.284 | 42 | −351.94424 | 0.159 | 0.0367 |
| VASP | r2scan+rvv10 (spin) | 500 | Mg4O8 | 9.434 | 8 | −85.56784 |  | 0.1088 |
| VASP | r2scan+rvv10 | 600 | Mg4O8 | 9.289 | 6 | −85.58660 | 0.085 | 0.0065 |
| VASP | r2scan+rvv10 | 600 | Mg4O8 | 9.289 | 22 | −85.58614 | 0.089 | 0.0067 |
| VASP | r2scan+rvv10 (spin) | 500 | Mg1O1 | 9.263 | 16 | −15.89598 |  | 0.0000 |
| VASP | r2scan+rvv10 | 600 | Mg1O1 | 9.173 | 16 | −15.89379 | 0.041 | 0.0000 |
| VASP | r2scan+rvv10 | 600 | Mg1O1 | 9.173 | 47 | −15.89402 | 0.042 | 0.0000 |
| VASP | r2scan+rvv10 (spin) | 500 | Mg12O12 | 9.341 | 7 | −189.66485 |  | 0.0317 |
| VASP | r2scan+rvv10 | 600 | Mg12O12 | 9.227 | 6 | −189.64492 | 0.024 | 0.0032 |
| VASP | r2scan+rvv10 | 600 | Mg12O12 | 9.227 | 14 | −189.64770 | 0.016 | 0.0028 |
| VASP | r2scan+rvv10 (spin) | 500 | Mg8O8 | 9.372 | 8 | −126.07959 |  | 0.0653 |
| VASP | r2scan+rvv10 | 600 | Mg8O8 | 9.251 | 8 | −126.07333 | 0.035 | 0.0068 |
| VASP | r2scan+rvv10 | 600 | Mg8O8 | 9.251 | 21 | −126.07384 | 0.040 | 0.0067 |
| VASP | r2scan+rvv10 (spin) | 500 | Ba2Mg1Ga7 | 22.897 | 9 | −140.54179 |  | 0.0825 |
| VASP | r2scan+rvv10 | 600 | Ba2Mg1Ga7 | 22.646 | 9 | −140.56822 | 0.061 | 0.0121 |
| VASP | r2scan+rvv10 | 600 | Ba2Mg1Ga7 | 22.646 | 30 | −140.54658 | −0.044 | 0.0947 |
| VASP | r2scan+rvv10 (spin) | 500 | Ba1Mg2O3 | 13.161 | 17 | −70.28287 |  | 0.0891 |
| VASP | r2scan+rvv10 | 600 | Ba1Mg2O3 | 13.068 | 15 | −70.28523 | −0.018 | 0.0043 |
| VASP | r2scan+rvv10 | 600 | Ba1Mg2O3 | 13.068 | 48 | −70.28570 | −0.022 | 0.0043 |
